# A swap for S1: MnSnN6O18

Its self-consistent runs, the preliminary ones and those for corrections included. Energies and band edges depend on the cutoff and k-points, and different programs and functionals share no zero. A gap that is reported also takes in k-points off these meshes
| Program | Functional | Cutoff (eV) | Cell | Å³/atom | k-points | Energy (eV) | Band edges on its mesh (eV) | Pressure (GPa) | Largest force (eV/Å) |
| --- | --- | --- | --- | --- | --- | --- | --- | --- | --- |
| Our DFT code | r2scan+rvv10 (spin) | 500 | Mn1Sn1N6O18 | 11.334 | 11 | −22443.35032 | 3.8220 5.7883 | −0.190 | 0.0713 |
| Our DFT code | r2scan+rvv10 (spin) | 500 | Mn1Sn1N6O18 | 11.331 | 11 | −22443.35268 | 3.8331 5.7846 | 0.006 | 0.0071 |
| Our DFT code | r2scan+rvv10 (spin) | 500 | Mn1Sn1N6O18 | 11.331 | 34 | −22443.35269 | 3.8353 5.7847 | 0.006 | 0.0071 |
| Our DFT code | r2scan+rvv10 (spin) | 500 | Sn3Mn3N18O54 | 11.331 | 8 | −67328.77161 | 4.7091 5.2710 | −0.080 | 0.0189 |
| Our DFT code | r2scan+rvv10 (spin) | 500 | Sn3Mn3N18O54 | 11.331 | 8 | −67328.78105 | 4.5810 5.2754 | −0.089 | 0.0238 |
| Our DFT code | r2scan+rvv10 (spin) | 500 | Sn3Mn3N18O54 | 11.331 | 8 | −67328.78109 | 4.5828 5.2759 | −0.087 | 0.0198 |
| Our DFT code | r2scan+rvv10 (spin) | 500 | Mn1Sn1N6O18 | 11.331 | 8 | −22443.35279 | 3.8312 5.7847 | 0.006 | 0.0072 |
| Our DFT code | r2scan+rvv10 (spin) | 500 | Mn1Sn1N6O18 | 11.331 | 34 | −22443.35269 | 3.8353 5.7847 |  |  |
| Our DFT code | r2scan+rvv10 (spin) | 500 | Sn3Mn3N18O54 | 11.331 | 8 | −67328.77142 | 4.7072 5.2726 | −0.072 | 0.0160 |
| Our DFT code | r2scan+rvv10 (spin) | 500 | Sn3Mn3N18O54 | 11.331 | 8 | −67328.78088 | 4.5794 5.2769 | −0.082 | 0.0234 |
| Our DFT code | r2scan+rvv10 (spin) | 500 | Mn1Sn1N6O18 | 11.331 | 17 | −22443.35272 | 3.8353 5.7847 | 0.006 | 0.0071 |
| Our DFT code | r2scan+rvv10 (spin) | 500 | Sn3Mn3N18O54 | 11.331 | 14 | −67328.78084 | 4.5822 5.2759 | −0.086 | 0.0198 |
| Our DFT code | r2scan+rvv10 (spin) | 500 | Sn3Mn3N18O54 | 11.331 | 14 | −67328.78064 | 4.5789 5.2769 | −0.081 | 0.0233 |
| Our DFT code | r2scan+rvv10 (spin) | 500 | Mn3Sn3N18O54 | 11.331 | 8 | −67330.05808 | 3.8324 5.7799 | −0.034 | 0.0180 |
